# A search for the voltage window for S1: Dy3V3Pb2F32

Its self-consistent runs, the preliminary ones and those for corrections included. Energies and band edges depend on the cutoff and k-points, and different programs and functionals share no zero
| Program | Functional | Cutoff (eV) | Cell | Å³/atom | k-points | Energy (eV) | Pressure (GPa) | Largest force (eV/Å) |
| --- | --- | --- | --- | --- | --- | --- | --- | --- |
| VASP | r2scan+rvv10 (spin) | 500 | F8Pb2 | 13.350 | 9 | −154.47649 |  | 0.0900 |
| VASP | r2scan+rvv10 | 600 | F8Pb2 | 12.942 | 6 | −154.46395 | −0.072 | 0.0076 |
| VASP | r2scan+rvv10 | 600 | F8Pb2 | 12.942 | 27 | −154.46592 | −0.017 | 0.0076 |
| VASP | r2scan+rvv10 (spin) | 500 | V8F40 | 13.393 | 5 | −380.37591 |  | 0.5045 |
| VASP | r2scan+rvv10 | 600 | V8F40 | 12.901 | 4 | −380.45039 | 0.049 | 0.0043 |
| VASP | r2scan+rvv10 | 600 | V8F40 | 12.901 | 15 | −380.45303 | 0.017 | 0.0050 |
| VASP | r2scan+rvv10 (spin) | 500 | Pb1F4 | 15.492 | 12 | −77.02953 |  | 0.0614 |
| VASP | r2scan+rvv10 | 600 | Pb1F4 | 14.198 | 9 | −77.06772 | −0.018 | 0.0001 |
| VASP | r2scan+rvv10 | 600 | Pb1F4 | 14.158 | 12 | −77.06803 | −0.025 | 0.0005 |
| VASP | r2scan+rvv10 | 600 | Pb1F4 | 14.158 | 40 | −77.06818 | 0.029 | 0.0003 |
| VASP | r2scan+rvv10 (spin) | 500 | Pb4F12 | 14.247 | 9 | −293.42128 |  | 0.0637 |
| VASP | r2scan+rvv10 | 600 | Pb4F12 | 13.665 | 8 | −293.44096 | −0.046 | 0.0074 |
| VASP | r2scan+rvv10 | 600 | Pb4F12 | 13.665 | 30 | −293.44634 | −0.137 | 0.0089 |
| VASP | r2scan+rvv10 (spin) | 500 | Li2V2F12 | 11.984 | 11 | −122.51752 |  | 0.3102 |
| VASP | r2scan+rvv10 | 600 | Li2V2F12 | 11.585 | 10 | −122.62750 | −0.028 | 0.0024 |
| VASP | r2scan+rvv10 | 600 | Li2V2F12 | 11.585 | 35 | −122.62793 | −0.009 | 0.0027 |
